# Thermal expansion and heat capacity: Sr4Cu8Si5Se3O24, polymorph S8

The nominal charges in Sr4Cu8Si5Se3O24 are Sr +2, Cu +1, Si +4, Se +4 and O -2.

Thermal expansion and heat capacity of polymorph S8, from harmonic phonons in the learned potential
| At 300 K | Value | Error bar | The bar covers |
| --- | --- | --- | --- |
| Volume expansion, first order (10⁻⁶/K) | 27.8 | ±5.8 | supercell, mesh and strain; the two theories |
| Volume expansion, quasi-harmonic over volume (10⁻⁶/K) | 29.9 | ±2.3 | the two theories; the fit's range |
| Grüneisen parameter, αBV/Cv | 0.58 | ±0.12 | supercell, mesh and strain; the two theories |
| Cp (J/(K mol of atoms)) | 18.51 | ±0.05 | supercell, mesh and strain; the expansion's bar |
| Vibrational entropy (J/(K mol of atoms)) | 23.06 | ±0.01 | supercell, mesh and strain |
| Static bulk modulus (GPa) | 44.9 | ±0.2 | supercell, mesh and strain |
| Bulk modulus, quasi-harmonic over volume (GPa) | 44.5 | ±1.3 | the fit's range |
| Cp (J/(g K)) | 0.503 | ±0.001 | supercell, mesh and strain; the expansion's bar |
| Debye temperature of the hot limit, from the mean square frequency (K) | 913 | not calculated | nothing |

Linear expansion of S8 at 300 K, to first order (10⁻⁶/K)
| Run | Along a | Along b | Along c | Least principal value | Middle | Greatest |
| --- | --- | --- | --- | --- | --- | --- |
| Main | 6.1 | 9.4 | 25.4 | −8.3 | 5.5 | 30.7 |
| Repeated with other settings | 15.5 | 6.7 | 17.8 | −5.1 | 13.3 | 24.9 |

Against temperature
| T (K) | Volume expansion, first order (10⁻⁶/K) | Volume expansion, quasi-harmonic over volume (10⁻⁶/K) | Cp, first order (J/(g K)) | Bulk modulus, quasi-harmonic over volume (GPa) |
| --- | --- | --- | --- | --- |
| 100 | 17.8 | 21.8 | 0.261 | 44.6 |
| 200 | 24.8 | 27.9 | 0.411 | 44.5 |
| 300 | 27.8 | 29.9 | 0.503 | 44.5 |
| 400 | 29.5 | 30.5 | 0.560 | 44.6 |
| 600 | 31.0 | 29.7 | 0.622 | 44.9 |
| 900 | 31.9 | 27.1 | 0.662 | 45.9 |

Sources of the error bar on the first-order volume expansion of S8, added in quadrature
| Source | Arithmetic | Change (10⁻⁶/K) |
| --- | --- | --- |
| supercell, mesh and strain | 33.19 − 27.83 | 5.36 |
| the two theories | 29.93 − 27.83 | 2.10 |

Limits and warnings
No bar covers anharmonicity beyond the quasi-harmonic level or the functional's error.
With the force constants interpolated between the supercell's own wave vectors, S8 has imaginary modes down to 0.13i THz, which are left out of any sum that meets them. At q = (0, 0, −1/7) in the conventional cell's reciprocal axes, interpolation gives 0.13i THz, and a supercell that holds that wave vector gives 0.24 THz. So that mode is an artefact of the interpolation.
For Sr in S8 44% of the rms force isn't harmonic at 600 K, so that element's motion is rough from there.
No separate long-range electric term is added to the phonons, so the splitting of longitudinal from transverse optical modes is missing at Γ and rough near it.
Values above room temperature assume that the phase survives.

Wall time and hardware
The relaxation and the phonons at rest, under strain and at each volume, with their tests, in the learned potential, for S8 (44 atoms in the cell): 170 s on one H100 and 20 CPU cores, both shared with up to five other calculations.


The route over volume fits a parabola to the phonons' free energy and entropy. On the same volumes, other polynomials give:
| T (K) | Fit | Volume expansion (10⁻⁶/K) | Bulk modulus (GPa) |
| --- | --- | --- | --- |
| 300 | Parabola, as above | 29.9 | 44.5 |
| 300 | Cubic | 33.7 | 42.7 |
| 300 | Quartic | 32.7 | 42.3 |


The quasi-harmonic bulk modulus rises on warming here, which is suspect. The scan over volume keeps the shape of least static
  energy at each volume, and not that of least free energy. In another structure, where that was tested by freeing all six
  strains, it had left the expansion above 300 K too low. So the quasi-harmonic values are rough, most of all when hot.